# Inelastic neutron scattering: NaCr3Cl8O, polymorph S29

The nominal charges in NaCr3Cl8O are Na +1, Cr +3, Cl -1 and O -2.

Inelastic neutron scattering of polymorph S29: peaks of a powder's coherent one-phonon spectrum at 20 K, from the learned potential's phonons, averaged over Q from 2 to 10 1/Å
A peak is a bin, 1.05 meV wide, that stands over three combined standard errors above the dip between it and any higher one. The search starts after the first bin that lies wholly above 0.1 THz, and at most the ten highest are listed.
| Energy (meV) | THz | S (fm² per meV and atom) | Standard error of S over ten batches of directions |
| --- | --- | --- | --- |
| 7.9 | 1.91 | 0.3003 | ±0.0141 |
| 14.2 | 3.43 | 0.2919 | ±0.0039 |
| 17.3 | 4.19 | 0.3468 | ±0.0053 |
| 22.6 | 5.46 | 0.1521 | ±0.0034 |
| 24.7 | 5.97 | 0.0959 | ±0.0031 |
| 32.1 | 7.75 | 0.1831 | ±0.0040 |
| 37.3 | 9.02 | 0.0939 | ±0.0016 |
| 40.5 | 9.79 | 0.0591 | ±0.0007 |
| 46.8 | 11.31 | 0.0371 | ±0.0011 |
| 74.1 | 17.92 | 0.0376 | ±0.0010 |

Limits and warnings
The bars cover the sampling alone. Incoherent scattering, absorption, scattering by several phonons and the modes' widths are left out, as is which Q and E an instrument can reach.
For Na in S29 60% of the rms force isn't harmonic at 600 K, so that element's motion is rough from there.
No separate long-range electric term is added to the phonons, so the splitting of longitudinal from transverse optical modes is missing at Γ and rough near it.
The potential has no spins, and magnetic scattering is left out.

Wall time and hardware
The phonons, the pair distributions and the neutron spectra together, in the learned potential, for S29 (26 atoms in the cell): 9 s on one H100 and 20 CPU cores, both shared with up to five other calculations.
